# A pull to the peak of the stress for F2-1: ZrTa2In3F23

Its self-consistent runs, the preliminary ones and those for corrections included. Energies and band edges depend on the cutoff and k-points, and different programs and functionals share no zero. A gap that is reported also takes in k-points off these meshes
| Program | Functional | Cutoff (eV) | Cell | Å³/atom | k-points | Energy (eV) | Band edges on its mesh (eV) | Pressure (GPa) | Largest force (eV/Å) |
| --- | --- | --- | --- | --- | --- | --- | --- | --- | --- |
| Our DFT code | r2scan+rvv10 | 500 | In6Zr2Ta4F46 | 13.757 | 10 | −119101.77825 | 1.6472 7.2023 | −0.000 | 0.0006 |
| Our DFT code | r2scan+rvv10 | 500 | In6Zr2Ta4F46 | 13.757 | 30 | −119101.77824 | 1.6455 7.2023 | −0.000 | 0.0006 |
| Our DFT code | r2scan+rvv10 | 500 | In6Zr2Ta4F46 | 13.816 | 11 | −119101.77034 | 1.5901 7.1479 | −0.073 | 0.0016 |
| Our DFT code | r2scan+rvv10 | 500 | In6Zr2Ta4F46 | 13.955 | 11 | −119101.76432 | 1.4752 7.0280 | −0.229 | 0.0014 |
| Our DFT code | r2scan+rvv10 | 500 | In6Zr2Ta4F46 | 13.955 | 11 | −119101.75675 | 1.4728 7.0196 | −0.362 | 0.0008 |
| Our DFT code | r2scan+rvv10 | 500 | In6Zr2Ta4F46 | 13.816 | 11 | −119101.76065 | 1.6000 7.1411 | −0.094 | 0.0017 |
| Our DFT code | r2scan+rvv10 | 500 | In6Zr2Ta4F46 | 13.816 | 11 | −119101.76040 | 1.5926 7.1477 | −0.027 | 0.0015 |
| Our DFT code | r2scan+rvv10 | 500 | In6Zr2Ta4F46 | 13.816 | 11 | −119101.76349 | 1.5882 7.1507 | −0.046 | 0.0010 |
| Our DFT code | r2scan+rvv10 | 500 | In6Zr2Ta4F46 | 13.836 | 11 | −119101.77084 | 1.5732 7.1312 | −0.097 | 0.0015 |
| Our DFT code | r2scan+rvv10 | 500 | In6Zr2Ta4F46 | 13.835 | 11 | −119101.77085 | 1.5739 7.1316 | −0.097 | 0.0007 |
| Our DFT code | r2scan+rvv10 | 500 | In6Zr2Ta4F46 | 14.065 | 11 | −119101.68601 | 1.4032 7.0173 | −0.396 | 0.0009 |
| Our DFT code | r2scan+rvv10 | 500 | In6Zr2Ta4F46 | 13.942 | 11 | −119101.70095 | 1.5122 7.1257 | −0.268 | 0.0012 |
| Our DFT code | r2scan+rvv10 | 500 | In6Zr2Ta4F46 | 13.945 | 11 | −119101.70139 | 1.5103 7.1236 | −0.268 | 0.0008 |
| Our DFT code | r2scan+rvv10 | 500 | In6Zr2Ta4F46 | 13.948 | 11 | −119101.70158 | 1.5083 7.1213 | −0.272 | 0.0009 |
| Our DFT code | r2scan+rvv10 | 500 | In6Zr2Ta4F46 | 13.948 | 11 | −119101.70156 | 1.5080 7.1216 | −0.271 | 0.0015 |
| Our DFT code | r2scan+rvv10 | 500 | In6Zr2Ta4F46 | 13.913 | 11 | −119101.75011 | 1.5065 7.0644 | −0.163 | 0.0018 |
| Our DFT code | r2scan+rvv10 | 500 | In6Zr2Ta4F46 | 13.925 | 11 | −119101.75019 | 1.4964 7.0541 | −0.177 | 0.0014 |
| Our DFT code | r2scan+rvv10 | 500 | In6Zr2Ta4F46 | 14.014 | 11 | −119101.71919 | 1.4198 6.9806 | −0.218 | 0.0019 |
| Our DFT code | r2scan+rvv10 | 500 | In6Zr2Ta4F46 | 14.030 | 11 | −119101.71927 | 1.4069 6.9670 | −0.235 | 0.0015 |
| Our DFT code | r2scan+rvv10 | 500 | In6Zr2Ta4F46 | 14.135 | 11 | −119101.68141 | 1.3193 6.8846 | −0.253 | 0.0021 |
| Our DFT code | r2scan+rvv10 | 500 | In6Zr2Ta4F46 | 14.158 | 11 | −119101.68158 | 1.3006 6.8652 | −0.271 | 0.0008 |
| Our DFT code | r2scan+rvv10 | 500 | In6Zr2Ta4F46 | 14.160 | 11 | −119101.68158 | 1.2985 6.8635 | −0.271 | 0.0009 |
| Our DFT code | r2scan+rvv10 | 500 | In6Zr2Ta4F46 | 14.290 | 11 | −119101.64086 | 1.1937 6.7633 | −0.283 | 0.0013 |
| Our DFT code | r2scan+rvv10 | 500 | In6Zr2Ta4F46 | 14.296 | 11 | −119101.64103 | 1.1886 6.7600 | −0.278 | 0.0014 |
| Our DFT code | r2scan+rvv10 | 500 | In6Zr2Ta4F46 | 14.299 | 11 | −119101.64110 | 1.1859 6.7569 | −0.284 | 0.0021 |
| Our DFT code | r2scan+rvv10 | 500 | In6Zr2Ta4F46 | 14.439 | 11 | −119101.61555 | 1.0870 6.6552 | −0.314 | 0.0009 |
| Our DFT code | r2scan+rvv10 | 500 | In6Zr2Ta4F46 | 14.383 | 11 | −119101.62023 | 1.1246 6.6991 | −0.297 | 0.0008 |
| Our DFT code | r2scan+rvv10 | 500 | In6Zr2Ta4F46 | 14.354 | 11 | −119101.62060 | 1.1445 6.7219 | −0.277 | 0.0014 |
| Our DFT code | r2scan+rvv10 | 500 | In6Zr2Ta4F46 | 14.341 | 11 | −119101.62077 | 1.1542 6.7323 | −0.267 | 0.0018 |
| Our DFT code | r2scan+rvv10 | 500 | In6Zr2Ta4F46 | 14.340 | 11 | −119101.62074 | 1.1551 6.7332 | −0.266 | 0.0021 |
| Our DFT code | r2scan+rvv10 | 500 | In6Zr2Ta4F46 | 14.252 | 11 | −119101.59272 | 1.2219 6.8117 | −0.049 | 0.0019 |
| Our DFT code | r2scan+rvv10 | 500 | In6Zr2Ta4F46 | 14.341 | 11 | −119101.62084 | 1.1545 6.7323 | −0.266 | 0.0014 |
| Our DFT code | r2scan+rvv10 | 500 | In6Zr2Ta4F46 | 14.341 | 11 | −119101.62082 | 1.1542 6.7322 | −0.265 | 0.0019 |
| Our DFT code | r2scan+rvv10 | 500 | In6Zr2Ta4F46 | 14.230 | 11 | −119101.66146 | 1.2412 6.8099 | −0.278 | 0.0021 |
| Our DFT code | r2scan+rvv10 | 500 | In6Zr2Ta4F46 | 14.321 | 11 | −119101.61939 | 1.1672 6.7431 | −0.251 | 0.0010 |
| Our DFT code | r2scan+rvv10 | 500 | In6Zr2Ta4F46 | 14.350 | 11 | −119101.63612 | 1.1526 6.7255 | −0.277 | 0.0013 |
| Our DFT code | r2scan+rvv10 | 500 | In6Zr2Ta4F46 | 14.337 | 11 | −119101.63794 | 1.1605 6.7359 | −0.277 | 0.0016 |
| Our DFT code | r2scan+rvv10 | 500 | In6Zr2Ta4F46 | 14.292 | 11 | −119101.64007 | 1.1923 6.7710 | −0.264 | 0.0021 |
| Our DFT code | r2scan+rvv10 | 500 | In6Zr2Ta4F46 | 14.288 | 11 | −119101.64022 | 1.1944 6.7749 | −0.258 | 0.0014 |
| Our DFT code | r2scan+rvv10 | 500 | In6Zr2Ta4F46 | 14.285 | 11 | −119101.64021 | 1.1972 6.7777 | −0.254 | 0.0011 |
